# Searches of neighbouring compositions: Mg5Zn8Sn5O4F28

DFT here is VASP in r²SCAN+rVV10. “The potential” is a learned interatomic potential.

SnF2, as DFT relaxed it:
Pbcn; a 7.277, b 5.097, c 5.338, α 90.0, β 90.0, γ 90.0
Sn 4c 0.500 0.739 0.250
F 8d 0.346 0.423 0.090
Sn has 4 F at 2.14–2.29 Å.

The relaxation of SnF2 on the coarser k-mesh, printed by the script:
step   energy/eV  volume/Å³  force/(eV/Å)  pressure/GPa  cycles
   1  -149.01565    202.557        0.3589         0.824      12
   2  -149.02101    198.532        0.3666         1.321      12
   3  -149.04275    198.333         0.032         0.071      12
   4  -149.04383    197.987        0.0031        -0.053      12

VASP's OSZICAR for SnF2, on the final 5×5×3 k-mesh:
       N       E                     dE             d eps       ncg     rms          rms(c)
DAV:   1    -0.148984365920E+03   -0.14898E+03   -0.24925E+00  4792   0.294E+01    0.117E+00
DAV:   2    -0.149022887342E+03   -0.38521E-01   -0.38557E-01  5448   0.734E+00    0.935E-01
DAV:   3    -0.149043838581E+03   -0.20951E-01   -0.94358E-02  5440   0.395E+00    0.507E-01
DAV:   4    -0.149044367646E+03   -0.52907E-03   -0.11771E-02  5464   0.223E+00    0.346E-01
DAV:   5    -0.149045466895E+03   -0.10992E-02   -0.11788E-02  4848   0.765E-01    0.161E-01
DAV:   6    -0.149045483895E+03   -0.17000E-04   -0.19935E-03  5296   0.738E-01    0.396E-02
DAV:   7    -0.149045343814E+03    0.14008E-03   -0.48879E-04  4632   0.255E-01    0.164E-02
DAV:   8    -0.149045182162E+03    0.16165E-03   -0.18764E-04  4248   0.104E-01    0.875E-03
DAV:   9    -0.149045176525E+03    0.56373E-05   -0.10497E-05  2584   0.549E-02    0.384E-03
DAV:  10    -0.149045195162E+03   -0.18637E-04   -0.20174E-06  2016   0.360E-02    0.143E-03
DAV:  11    -0.149045190382E+03    0.47805E-05   -0.17006E-06  2016   0.333E-02    0.660E-04
DAV:  12    -0.149045191559E+03   -0.11775E-05   -0.13101E-06  2016   0.296E-02
   1 F= -.14904519E+03 E0= -.14904519E+03  d E =-.799673E-21

MgZn2Sn2OF8, as DFT relaxed it:
C2/c; a 27.249, b 4.856, c 5.433, α 90.0, β 98.6, γ 90.0
Mg 4c 0.250 0.250 0.000
Zn 8f 0.158 0.759 0.102
Sn 8f 0.046 0.249 0.013
O 4e 0.000 0.539 0.750
F 8f 0.225 0.938 0.182
F 8f 0.371 0.422 0.721
F 8f 0.183 0.577 0.442
F 8f 0.089 0.592 0.129
Mg has 6 F at 1.98–1.99 Å; Zn has 6 F at 1.97–2.07 Å; Sn has 3 O/F at 2.07–2.26 Å.

The relaxation of MgZn2Sn2OF8 on the coarser k-mesh, printed by the script:
step   energy/eV  volume/Å³  force/(eV/Å)  pressure/GPa  cycles
   1  -270.22705     356.57        0.3598         0.798      12
   2  -270.20249    349.486         0.366         2.045      13
   3   -270.2453    356.853        0.0425        -0.398      18
   4  -270.24508    354.673        0.0992         0.155      13
   5  -270.25011    355.395        0.0126         0.177      15

VASP's OSZICAR for MgZn2Sn2OF8, on the final 5×4×2 k-mesh:
       N       E                     dE             d eps       ncg     rms          rms(c)
DAV:   1    -0.270294646463E+03   -0.27029E+03   -0.47520E+00 12224   0.229E+01    0.226E+00
DAV:   2    -0.270246452380E+03    0.48194E-01   -0.69333E-01 13096   0.101E+01    0.119E+00
DAV:   3    -0.270246013784E+03    0.43860E-03   -0.17744E-01 10624   0.720E+00    0.574E-01
DAV:   4    -0.270249272675E+03   -0.32589E-02   -0.44780E-02 10512   0.537E+00    0.406E-01
DAV:   5    -0.270254792221E+03   -0.55195E-02   -0.65854E-02 13072   0.209E+00    0.197E-01
DAV:   6    -0.270255129421E+03   -0.33720E-03   -0.74400E-03 13144   0.922E-01    0.115E-01
DAV:   7    -0.270254763192E+03    0.36623E-03   -0.18638E-03 12984   0.556E-01    0.345E-02
DAV:   8    -0.270254872568E+03   -0.10938E-03   -0.24258E-04 11104   0.205E-01    0.252E-02
DAV:   9    -0.270254781397E+03    0.91171E-04   -0.13765E-04 11016   0.107E-01    0.148E-02
DAV:  10    -0.270254797626E+03   -0.16229E-04   -0.13741E-05  5936   0.804E-02    0.329E-03
DAV:  11    -0.270254786704E+03    0.10922E-04   -0.73516E-06  5368   0.461E-02    0.419E-03
DAV:  12    -0.270254791958E+03   -0.52539E-05   -0.40956E-06  5152   0.500E-02
   1 F= -.27025479E+03 E0= -.27025479E+03  d E =-.608470E-19

ZnSn2OF4, as DFT relaxed it:
C2/c; a 13.782, b 4.822, c 7.445, α 90.0, β 97.8, γ 90.0
Zn 4a 0.000 0.000 0.000
Sn 8f 0.857 0.606 0.699
O 4e 0.000 0.778 0.750
F 8f 0.883 0.233 0.550
F 8f 0.903 0.291 0.902
Zn has 6 O/F at 2.00–2.15 Å; Sn has 4 O/F at 2.12–2.43 Å.

The relaxation of ZnSn2OF4 on the coarser k-mesh, printed by the script:
step   energy/eV  volume/Å³  force/(eV/Å)  pressure/GPa  cycles
   1  -184.08824    250.856        0.3313         0.803      12
   2  -184.09393    245.865        0.3489         1.356      13
   3  -184.12288    244.974        0.0427         0.098      14
   4  -184.12524    244.709        0.0235          0.06      12
   5  -184.12532    245.105         0.007         0.018      15

VASP's OSZICAR for ZnSn2OF4, on the final 5×4×3 k-mesh:
       N       E                     dE             d eps       ncg     rms          rms(c)
DAV:   1    -0.184110488118E+03   -0.18411E+03   -0.32244E+00 11768   0.303E+01    0.184E+00
DAV:   2    -0.184099952690E+03    0.10535E-01   -0.44543E-01 11904   0.133E+01    0.919E-01
DAV:   3    -0.184118737657E+03   -0.18785E-01   -0.14082E-01 11904   0.474E+00    0.725E-01
DAV:   4    -0.184125126764E+03   -0.63891E-02   -0.22928E-02 11896   0.223E+00    0.487E-01
DAV:   5    -0.184126023433E+03   -0.89667E-03   -0.13703E-02 11888   0.127E+00    0.690E-02
DAV:   6    -0.184126341349E+03   -0.31792E-03   -0.16033E-03 11880   0.669E-01    0.683E-02
DAV:   7    -0.184126119217E+03    0.22213E-03   -0.57711E-04 11904   0.266E-01    0.265E-02
DAV:   8    -0.184126028490E+03    0.90727E-04   -0.10027E-04 10064   0.165E-01    0.110E-02
DAV:   9    -0.184125947905E+03    0.80585E-04   -0.36401E-05  7944   0.769E-02    0.444E-03
DAV:  10    -0.184125947069E+03    0.83681E-06   -0.37820E-06  4664   0.507E-02
   1 F= -.18412595E+03 E0= -.18412595E+03  d E =-.761790E-15

Mg2Zn2SnOF8, as DFT relaxed it:
P1; a 4.693, b 5.523, c 12.832, α 87.8, β 89.7, γ 90.0
Mg 0.403 0.595 0.616
Mg 0.907 0.419 0.418
Mg 0.407 0.247 0.222
Mg 0.412 0.918 0.418
Zn 0.920 0.750 0.222
Zn 0.876 0.749 0.816
Zn 0.438 0.250 0.817
Zn 0.913 0.095 0.616
Sn 0.389 0.727 0.983
Sn 0.925 0.226 0.982
O 0.652 0.991 0.897
O 0.661 0.490 0.897
F 0.724 0.734 0.082
F 0.197 0.562 0.755
F 0.110 0.711 0.365
F 0.610 0.627 0.481
F 0.614 0.313 0.676
F 0.604 0.949 0.282
F 0.117 0.059 0.759
F 0.604 0.234 0.087
F 0.210 0.211 0.361
F 0.691 0.807 0.678
F 0.122 0.035 0.160
F 0.708 0.127 0.478
F 0.217 0.890 0.558
F 0.211 0.529 0.162
F 0.109 0.395 0.555
F 0.709 0.445 0.284
Mg has 6 F at 1.94–2.03 Å; Zn has 5 or 6 O/F at 1.97–2.18 Å; Sn has 3 O/F at 2.02–2.18 Å.

The relaxation of Mg2Zn2SnOF8 on the coarser k-mesh, printed by the script:
step   energy/eV  volume/Å³  force/(eV/Å)  pressure/GPa  cycles
   1  -238.19294    333.195        0.4529          0.35      12
   2  -238.21274    332.347        0.0292         0.019      15

VASP's OSZICAR for Mg2Zn2SnOF8, on the final 5×4×2 k-mesh:
       N       E                     dE             d eps       ncg     rms          rms(c)
DAV:   1    -0.238242089876E+03   -0.23824E+03   -0.48449E+00 10472   0.423E+01    0.240E+00
DAV:   2    -0.238136815210E+03    0.10527E+00   -0.13465E+00  8848   0.382E+01    0.973E-01
DAV:   3    -0.238202052447E+03   -0.65237E-01   -0.86627E-01 10896   0.149E+01    0.770E-01
DAV:   4    -0.238215025355E+03   -0.12973E-01   -0.14955E-01 11984   0.480E+00    0.556E-01
DAV:   5    -0.238216825478E+03   -0.18001E-02   -0.24636E-02 10680   0.337E+00    0.293E-01
DAV:   6    -0.238214635944E+03    0.21895E-02   -0.11154E-02  9328   0.312E+00    0.147E-01
DAV:   7    -0.238215232668E+03   -0.59672E-03   -0.58554E-03 11784   0.935E-01    0.460E-02
DAV:   8    -0.238215312053E+03   -0.79385E-04   -0.82438E-04 11872   0.333E-01    0.360E-02
DAV:   9    -0.238215302054E+03    0.99995E-05   -0.10883E-04  8080   0.150E-01    0.185E-02
DAV:  10    -0.238215219618E+03    0.82436E-04   -0.38289E-05  6608   0.160E-01    0.473E-03
DAV:  11    -0.238215203705E+03    0.15913E-04   -0.47516E-05  7128   0.869E-02    0.511E-03
DAV:  12    -0.238215202598E+03    0.11072E-05   -0.61190E-06  4648   0.467E-02
   1 F= -.23821520E+03 E0= -.23821520E+03  d E =-.193314E-13

Sn7F16, as DFT relaxed it:
C2/c; a 18.124, b 7.637, c 10.946, α 90.0, β 91.2, γ 90.0
Sn 4e 0.000 0.334 0.250
Sn 8f 0.928 0.171 0.609
Sn 8f 0.647 0.894 0.530
Sn 8f 0.793 0.910 0.822
F 8f 0.763 0.631 0.593
F 8f 0.839 0.341 0.543
F 8f 0.847 0.140 0.749
F 8f 0.926 0.515 0.209
F 8f 0.537 0.841 0.082
F 8f 0.779 0.508 0.343
F 8f 0.927 0.152 0.204
F 8f 0.630 0.508 0.014
Sn has 3 to 6 F at 1.97–2.34 Å.

The relaxation of Sn7F16 on the coarser k-mesh, printed by the script:
step   energy/eV  volume/Å³  force/(eV/Å)  pressure/GPa  cycles
   1  -545.95562    796.901        0.0677        -1.196      11
   2  -546.03536    781.051         0.077        -0.754      11
   3  -546.09047    762.926        0.0355        -0.122      13
   4  -546.09335    753.669        0.0274         0.199      14
   5  -546.09832    756.418        0.0249         0.468      12
   6  -546.00397    777.091        0.1493        -0.907      15
   7  -546.09428    762.612        0.0219        -0.264      12
   8  -546.09886    760.171        0.0131         -0.13      13
   9  -546.09976    757.407        0.0126         0.009      13

VASP's OSZICAR for Sn7F16, on the final 4×3×2 k-mesh:
       N       E                     dE             d eps       ncg     rms          rms(c)
DAV:   1    -0.545965288164E+03   -0.54597E+03   -0.10870E+01 12808   0.329E+01    0.304E+00
DAV:   2    -0.546043250012E+03   -0.77962E-01   -0.12633E+00 13752   0.966E+00    0.229E+00
DAV:   3    -0.546085188436E+03   -0.41938E-01   -0.15468E-01 14256   0.281E+00    0.149E+00
DAV:   4    -0.546111444795E+03   -0.26256E-01   -0.91677E-02 13936   0.176E+00    0.211E-01
DAV:   5    -0.546112203002E+03   -0.75821E-03   -0.12379E-02 14520   0.119E+00    0.857E-02
DAV:   6    -0.546112038533E+03    0.16447E-03   -0.23033E-03 13848   0.436E-01    0.669E-02
DAV:   7    -0.546112062079E+03   -0.23546E-04   -0.28794E-04 10056   0.180E-01    0.534E-02
DAV:   8    -0.546111962221E+03    0.99858E-04   -0.48325E-05  6200   0.143E-01    0.309E-02
DAV:   9    -0.546111698704E+03    0.26352E-03   -0.29074E-04 10376   0.149E-01    0.186E-02
DAV:  10    -0.546111716074E+03   -0.17369E-04   -0.16052E-05  5008   0.965E-02    0.945E-03
DAV:  11    -0.546111705202E+03    0.10872E-04   -0.11967E-05  4592   0.528E-02
   1 F= -.54611171E+03 E0= -.54611171E+03  d E =-.169282E-25

The lowest states of the two searches for ZnSnOF2, in the potential:
group  atoms  Å³/atom  meV/atom
Pca21     20    14.57       0.0
Pca21     20    14.57       0.0
Pbca      40    14.61       0.4
Pbca      40    14.60       0.4
P21       60    14.69       0.9
P21       60    14.69       0.9
Pc        60    14.70       2.8
P1        60    14.67       4.3
P1        60    14.67       4.3
P1        60    14.76       6.7
P-1       60    14.66       7.2
Pc        10    14.92       7.8

The lowest of them:
Pca21; a 10.067, b 5.331, c 5.429, α 90.0, β 90.0, γ 90.0
Zn 4a 0.640 0.459 0.239
Sn 4a 0.868 0.056 0.263
O 4a 0.261 0.738 0.997
F 4a 0.201 0.193 0.219
F 4a 0.484 0.533 0.448
Zn has 5 O/F at 1.96–2.07 Å; Sn has 3 O/F at 2.11–2.16 Å.

The lowest states of the two searches for Zn2SnOF4, in the potential:
group  atoms  Å³/atom  meV/atom
P1        16    13.28       0.0
P-1       32    13.28       0.4
Pc        16    13.03       0.5
P21/c     32    13.80       1.6
P-1       16    13.48       2.0
P-1       16    13.48       2.0
P1        32    13.25       2.0
P-1       16    13.18       2.4
P1        16    14.01       3.3
Pc        16    13.84       3.9
P1        16    13.87       5.0
P1        16    13.09      11.9

The lowest of them:
P1; a 5.670, b 6.659, c 6.799, α 64.9, β 66.4, γ 76.7
Zn 0.476 0.508 0.480
Zn 0.229 0.024 0.546
Zn 0.815 0.913 0.378
Zn 0.521 0.960 0.963
Sn 0.882 0.392 0.769
Sn 0.120 0.517 0.183
O 0.225 0.343 0.489
O 0.797 0.593 0.456
F 0.519 0.910 0.682
F 0.150 0.893 0.125
F 0.179 0.728 0.575
F 0.588 0.641 0.129
F 0.898 0.024 0.817
F 0.946 0.163 0.369
F 0.535 0.031 0.241
F 0.476 0.288 0.807
Zn has 5 or 6 O/F at 1.94–2.19 Å; Sn has 4 O/F at 2.15–2.44 Å.

The lowest states of the two searches for MgZnSnOF4, in the potential:
group  atoms  Å³/atom  meV/atom
Pca21     32    12.70       0.0
Pc        16    12.70       0.8
P-1       16    13.09      17.7
P1        32    12.77      18.2
P1        16    13.04      19.8
P1        16    13.04      19.8
P1        32    12.97      22.3
P-1       16    13.34      22.6
P-1       16    13.35      22.6
P1        32    12.97      22.8
P1        32    12.97      22.9
P1        32    12.97      23.3

The lowest of them:
Pca21; a 5.481, b 4.792, c 15.479, α 90.0, β 90.0, γ 90.0
Mg 4a 0.072 0.760 0.727
Zn 4a 0.417 0.714 0.887
Sn 4a 0.569 0.751 0.530
O 4a 0.672 0.516 0.958
F 4a 0.594 0.056 0.849
F 4a 0.104 0.570 0.615
F 4a 0.297 0.036 0.687
F 4a 0.355 0.536 0.776
Mg has 6 F at 1.90–2.10 Å; Zn has 5 O/F at 1.95–2.17 Å; Sn has 3 O/F at 2.04–2.15 Å.

The lowest states of the two searches for Zn3SnOF6, in the potential:
group  atoms  Å³/atom  meV/atom
P21       22    12.74       0.0
P21       22    13.05       0.5
Ima2      22    12.89       3.0
Ima2      22    12.88       3.0
P21       22    12.72       6.7
P-1       44    13.18       8.5
P21       22    13.12       8.6
P1        44    13.10       9.2
P21       22    12.61      10.2
P21       22    12.87      13.5
P-1       22    13.13      14.3
P1        22    13.11      15.1

The lowest of them:
P21; a 7.445, b 4.874, c 7.915, α 90.0, β 102.6, γ 90.0
Zn 2a 0.168 0.772 0.581
Zn 2a 0.377 0.232 0.399
Zn 2a 0.946 0.273 0.837
Sn 2a 0.449 0.153 0.843
O 2a 0.415 0.986 0.596
F 2a 0.295 0.985 0.201
F 2a 0.968 0.513 0.610
F 2a 0.196 0.534 0.371
F 2a 0.112 0.510 0.996
F 2a 0.344 0.506 0.722
F 2a 0.840 0.536 0.216
Zn has 4 or 6 O/F at 1.94–2.18 Å; Sn has 3 O/F at 2.04–2.18 Å.

The lowest states of the two searches for Mg2ZnSnOF6, in the potential:
group  atoms  Å³/atom  meV/atom
Ima2      22    12.42       0.0
Ima2      22    12.42       0.0
P1        44    12.48       8.9
P1        44    12.48       8.9
Pm        44    12.48       9.0
Cm        22    12.54      17.6
Cm        22    12.54      17.6
Cm        22    12.54      17.7
P1        22    12.44      18.6
Cm        22    12.34      18.6
P1        44    12.28      19.3
P21       44    12.32      19.8

The lowest of them:
Ima2; a 7.045, b 7.100, c 10.927, α 90.0, β 90.0, γ 90.0
Mg 4a 0.000 0.000 0.498
Mg 4b 0.750 0.268 0.253
Zn 4b 0.250 0.209 0.301
Sn 4a 0.000 0.000 0.059
O 4b 0.250 0.016 0.178
F 8c 0.958 0.187 0.360
F 4b 0.750 0.528 0.302
F 4b 0.250 0.101 0.478
F 8c 0.945 0.308 0.122
Mg has 6 O/F at 1.91–2.17 Å; Zn has 5 O/F at 1.87–2.16 Å; Sn has 4 O/F at 2.20–2.33 Å.

The lowest states of the two searches for Mg2Zn2SnOF8, in the potential:
group  atoms  Å³/atom  meV/atom
P1        28    11.90       0.0
P1        28    11.86       1.6
P1        28    11.86       1.7
P1        28    11.86       1.9
P1        28    11.83       2.6
P1        28    11.80       3.2
P1        28    11.99       7.2
P1        28    11.90      10.2
P1        28    12.09      15.9
P1        28    12.00      17.6
P21       28    12.29      18.1
P1        28    12.06      18.4

The lowest of them:
P1; a 4.700, b 5.518, c 12.854, α 88.0, β 89.8, γ 90.0
Mg 0.402 0.597 0.615
Mg 0.907 0.418 0.417
Mg 0.406 0.245 0.222
Mg 0.413 0.918 0.418
Zn 0.920 0.747 0.222
Zn 0.873 0.749 0.815
Zn 0.441 0.250 0.815
Zn 0.915 0.097 0.615
Sn 0.395 0.728 0.983
Sn 0.919 0.228 0.982
O 0.651 0.991 0.897
O 0.662 0.490 0.896
F 0.724 0.733 0.082
F 0.201 0.567 0.756
F 0.108 0.711 0.366
F 0.608 0.626 0.481
F 0.612 0.313 0.675
F 0.606 0.949 0.283
F 0.113 0.065 0.760
F 0.600 0.233 0.086
F 0.212 0.211 0.362
F 0.695 0.808 0.677
F 0.124 0.029 0.162
F 0.710 0.126 0.478
F 0.219 0.892 0.558
F 0.206 0.524 0.163
F 0.105 0.397 0.556
F 0.708 0.445 0.284
Mg has 6 F at 1.93–2.05 Å; Zn has 5 or 6 O/F at 1.96–2.19 Å; Sn has 3 O/F at 2.01–2.16 Å.

The lowest states of the two searches for MgZn3SnOF8, in the potential:
group  atoms  Å³/atom  meV/atom
P1        28    12.89       0.0
Cm        28    12.75       4.6
P1        56    12.85       4.6
Pm        28    12.77       5.6
P1        28    12.88       5.8
P1        28    12.71       6.5
P1        14    13.55       9.8
P1        28    13.55      10.3
P1        14    13.55      11.1
P1        14    12.61      17.2
P1        14    13.83      17.4
P1        14    13.70      18.4

The lowest of them:
P1; a 4.770, b 6.266, c 12.184, α 82.5, β 89.4, γ 90.0
Mg 0.827 0.088 0.674
Mg 0.828 0.577 0.675
Zn 0.741 0.996 0.014
Zn 0.311 0.205 0.155
Zn 0.314 0.785 0.862
Zn 0.745 0.497 0.012
Zn 0.311 0.716 0.154
Zn 0.316 0.284 0.863
Sn 0.333 0.884 0.468
Sn 0.820 0.408 0.366
O 0.517 0.249 0.008
O 0.516 0.747 0.008
F 0.526 0.945 0.214
F 0.043 0.969 0.122
F 0.061 0.022 0.908
F 0.103 0.200 0.306
F 0.549 0.050 0.800
F 0.060 0.088 0.536
F 0.036 0.819 0.731
F 0.589 0.848 0.616
F 0.570 0.446 0.212
F 0.063 0.470 0.118
F 0.060 0.525 0.906
F 0.105 0.644 0.307
F 0.549 0.551 0.800
F 0.059 0.647 0.536
F 0.056 0.317 0.732
F 0.641 0.350 0.608
Mg has 6 F at 1.95–2.10 Å; Zn has 4 or 6 O/F at 1.90–2.14 Å; Sn has 3 F at 2.06–2.22 Å.

The lowest states of the two searches for ZnSn2OF4, in the potential:
group  atoms  Å³/atom  meV/atom
C2/c      16    15.68       0.0
C2/c      16    15.71       0.0
C2/c      16    15.52       3.9
C2/c      16    15.52       3.9
Cc        16    15.25      11.8
Cc        16    15.24      11.8
P1        32    15.63      14.2
P1        32    15.49      16.2
P1        32    16.17      16.6
P1        32    15.44      16.6
P-1       16    15.68      16.8
C2/c      16    14.20      17.2

The lowest of them:
C2/c; a 14.062, b 4.805, c 7.520, α 90.0, β 99.1, γ 90.0
Zn 4a 0.000 0.000 0.500
Sn 8f 0.861 0.599 0.199
O 4e 0.000 0.769 0.250
F 8f 0.890 0.240 0.048
F 8f 0.901 0.279 0.398
Zn has 6 O/F at 2.00–2.18 Å; Sn has 3 O/F at 2.10–2.16 Å.

The lowest states of the two searches for MgZn2Sn2OF8, in the potential:
group  atoms  Å³/atom  meV/atom
C2/c      28    12.73       0.0
P1        28    13.15       9.1
P1        28    13.03       9.5
P1        28    13.18       9.7
P1        28    13.20      10.1
P1        28    12.96      10.2
P1        28    13.15      11.2
P1        28    13.19      12.2
Cc        28    13.16      12.5
P1        28    13.25      12.8
P1        28    13.17      13.3
P1        28    13.46      20.9

The lowest of them:
C2/c; a 27.273, b 4.851, c 5.452, α 90.0, β 98.7, γ 90.0
Mg 4c 0.250 0.250 0.000
Zn 8f 0.157 0.760 0.104
Sn 8f 0.046 0.252 0.014
O 4e 0.000 0.538 0.750
F 8f 0.225 0.940 0.184
F 8f 0.371 0.428 0.713
F 8f 0.183 0.573 0.440
F 8f 0.088 0.590 0.125
Mg has 6 F at 1.98–1.99 Å; Zn has 6 F at 1.96–2.07 Å; Sn has 3 O/F at 2.04–2.25 Å.

The lowest states of the two searches for SnF2, in the potential:
group  atoms  Å³/atom  meV/atom
Pbcn      12    16.88       0.0
Pbcn      12    16.88       0.0
Pbca      24    17.05       2.1
Pbca      24    17.05       2.1
P21/c     24    17.01       2.6
P21/c     24    17.02       2.6
C2/c      24    17.02       3.4
P-1       24    17.02       3.4
C2/c       6    17.19       4.3
C2/c       6    17.20       4.3
P-1       24    16.78       4.8
C2/c      24    17.20       5.1

The lowest of them:
Pbcn; a 7.299, b 5.174, c 5.364, α 90.0, β 90.0, γ 90.0
Sn 4c 0.500 0.730 0.250
F 8d 0.348 0.425 0.091
Sn has 4 F at 2.11–2.29 Å.
